# A search for the first reaction for F1-1: K6CaPbSe4O12F2

Its self-consistent runs, the preliminary ones and those for corrections included. Energies and band edges depend on the cutoff and k-points, and different programs and functionals share no zero
| Program | Functional | Cutoff (eV) | Cell | Å³/atom | k-points | Energy (eV) | Pressure (GPa) | Largest force (eV/Å) |
| --- | --- | --- | --- | --- | --- | --- | --- | --- |
| VASP | r2scan+rvv10 (spin) | 500 | Ca1F2 | 13.533 | 10 | −30.16720 |  | 0.0000 |
| VASP | r2scan+rvv10 | 600 | Ca1F2 | 13.219 | 8 | −30.17697 | 0.034 | 0.0000 |
| VASP | r2scan+rvv10 | 600 | Ca1F2 | 13.219 | 29 | −30.17707 | 0.015 | 0.0000 |
| VASP | r2scan+rvv10 (spin) | 500 | K4Se2O6 | 18.960 | 8 | −115.28566 |  | 0.1335 |
| VASP | r2scan+rvv10 | 600 | K4Se2O6 | 18.366 | 6 | −115.31293 | −0.014 | 0.0035 |
| VASP | r2scan+rvv10 | 600 | K4Se2O6 | 18.366 | 23 | −115.31324 | 0.005 | 0.0033 |
| VASP | r2scan+rvv10 (spin) | 500 | Pb2Se2O6 | 15.970 | 14 | −185.67066 |  | 0.1150 |
| VASP | r2scan+rvv10 | 600 | Pb2Se2O6 | 15.567 | 11 | −185.69575 | 0.042 | 0.0100 |
| VASP | r2scan+rvv10 | 600 | Pb2Se2O6 | 15.567 | 48 | −185.69539 | 0.017 | 0.0103 |
| VASP | r2scan+rvv10 (spin) | 500 | H24O12 | 7.553 | 6 | −189.25167 |  | 0.1471 |
| VASP | r2scan+rvv10 | 600 | H24O12 | 7.623 | 6 | −189.36404 | 0.038 | 0.0119 |
| VASP | r2scan+rvv10 | 600 | H24O12 | 7.623 | 16 | −189.36342 | −0.243 | 0.0127 |
| VASP | r2scan+rvv10 (spin) | 500 | Pb1Se1 | 29.580 | 10 | −71.07349 |  | 0.0000 |
| VASP | r2scan+rvv10 | 600 | Pb1Se1 | 28.992 | 8 | −71.06243 | 0.111 | 0.0000 |
| VASP | r2scan+rvv10 | 600 | Pb1Se1 | 28.974 | 10 | −71.08074 | −0.006 | 0.0000 |
| VASP | r2scan+rvv10 | 600 | Pb1Se1 | 28.974 | 20 | −71.07363 | 0.083 | 0.0000 |
| VASP | r2scan+rvv10 (spin) | 500 | K2Ca1Se2O6 | 16.589 | 5 | −111.32068 |  | 0.1842 |
| VASP | r2scan+rvv10 | 600 | K2Ca1Se2O6 | 16.227 | 5 | −111.33976 | 0.027 | 0.0061 |
| VASP | r2scan+rvv10 | 600 | K2Ca1Se2O6 | 16.227 | 20 | −111.33979 | 0.014 | 0.0060 |
| VASP | r2scan+rvv10 (spin) | 500 | K2H8O4F2 | 11.599 | 12 | −97.01897 |  | 0.2134 |
| VASP | r2scan+rvv10 | 600 | K2H8O4F2 | 11.161 | 9 | −97.07047 | 0.001 | 0.0181 |
| VASP | r2scan+rvv10 | 600 | K2H8O4F2 | 11.161 | 30 | −97.07146 | −0.080 | 0.0180 |
| VASP | r2scan+rvv10 | 600 | O1H2 | 650.000 | 1 | −15.06425 | −0.002 | 0.0013 |
| VASP | r2scan+rvv10 | 600 | O1H2 | 650.000 | 1 | −15.06427 | −0.002 | 0.0012 |
